# A search for the whole electrode reaction for F1-1: K5Mn5Se3Br9

Its self-consistent runs, the preliminary ones and those for corrections included. Energies and band edges depend on the cutoff and k-points, and different programs and functionals share no zero
| Program | Functional | Cutoff (eV) | Cell | Å³/atom | k-points | Energy (eV) | Pressure (GPa) | Largest force (eV/Å) |
| --- | --- | --- | --- | --- | --- | --- | --- | --- |
| VASP | r2scan+rvv10 (spin) | 500 | Mn2Se2 | 20.629 | 10 | −63.75210 |  | 0.0000 |
| VASP | r2scan+rvv10 (spin) | 600 | Mn2Se2 | 20.447 | 10 | −63.77496 | 0.106 | 0.0000 |
| VASP | r2scan+rvv10 (spin) | 600 | Mn2Se2 | 20.380 | 21 | −63.79123 | 0.049 | 0.0000 |
| VASP | r2scan+rvv10 (spin) | 500 | Mn2Se2 | 20.380 | 30 | −64.11604 |  | 0.0000 |
| VASP | r2scan+rvv10 (spin) | 500 | Mn2Se2 | 20.380 | 30 | −63.77420 |  | 0.0000 |
| VASP | r2scan+rvv10 (spin) | 500 | Mn4Se4 | 20.380 | 55 | −127.95831 |  | 0.1312 |
| VASP | r2scan+rvv10 (spin) | 500 | Mn2Se2 | 20.380 | 50 | −63.77417 |  | 0.0000 |
| VASP | r2scan+rvv10 (spin) | 500 | Mn4Se4 | 20.380 | 39 | −127.89811 |  | 0.0191 |
| VASP | r2scan+rvv10 (spin) | 500 | Mn4Se4 | 20.380 | 39 | −128.01638 |  | 0.0714 |
| VASP | r2scan+rvv10 (spin) | 600 | Mn2Se2 | 19.524 | 8 | −64.12180 | 0.080 | 0.0000 |
| VASP | r2scan+rvv10 (spin) | 600 | Mn2Se2 | 19.524 | 30 | −64.17398 | −0.031 | 0.0000 |
| VASP | r2scan+rvv10 (spin) | 500 | K4Mn4Br12 | 28.958 | 5 | −284.58153 |  | 0.0413 |
| VASP | r2scan+rvv10 (spin) | 600 | K4Mn4Br12 | 27.888 | 4 | −284.69093 | 0.003 | 0.0023 |
| VASP | r2scan+rvv10 (spin) | 500 | K4Mn4Br12 | 27.888 | 5 | −284.64374 |  | 0.0125 |
| VASP | r2scan+rvv10 (spin) | 500 | K4Mn4Br12 | 27.888 | 5 | −284.64651 |  | 0.0053 |
| VASP | r2scan+rvv10 (spin) | 500 | K4Mn4Br12 | 27.888 | 5 | −284.65031 |  | 0.0062 |
| VASP | r2scan+rvv10 (spin) | 600 | K4Mn4Br12 | 27.888 | 16 | −284.70297 | 0.014 | 0.0050 |
| VASP | r2scan+rvv10 (spin) | 500 | K8Mn2Br12 | 32.987 | 4 | −293.40347 |  | 0.0446 |
| VASP | r2scan+rvv10 (spin) | 600 | K8Mn2Br12 | 31.627 | 2 | −293.50668 | −0.000 | 0.0014 |
| VASP | r2scan+rvv10 (spin) | 500 | K8Mn2Br12 | 31.627 | 4 | −293.47887 |  | 0.0069 |
| VASP | r2scan+rvv10 (spin) | 500 | K8Mn2Br12 | 31.627 | 4 | −293.47726 |  | 0.0062 |
| VASP | r2scan+rvv10 (spin) | 600 | K8Mn2Br12 | 31.627 | 8 | −293.51978 | 0.015 | 0.0048 |
| VASP | r2scan+rvv10 (spin) | 500 | Li1Br1 | 20.878 | 10 | −20.60768 |  | 0.0000 |
| VASP | r2scan+rvv10 | 600 | Li1Br1 | 20.242 | 8 | −20.60864 | 0.021 | 0.0000 |
| VASP | r2scan+rvv10 | 600 | Li1Br1 | 20.242 | 29 | −20.61835 | −0.082 | 0.0000 |
| VASP | r2scan+rvv10 (spin) | 500 | Li2Se1 | 17.959 | 10 | −26.54861 |  | 0.0000 |
| VASP | r2scan+rvv10 | 600 | Li2Se1 | 17.710 | 8 | −26.54874 | −0.004 | 0.0000 |
| VASP | r2scan+rvv10 | 600 | Li2Se1 | 17.710 | 20 | −26.55889 | −0.231 | 0.0000 |
| VASP | r2scan+rvv10 (spin) | 500 | K8Li4Br12 | 31.038 | 5 | −283.89147 |  | 0.0260 |
| VASP | r2scan+rvv10 | 600 | K8Li4Br12 | 29.891 | 4 | −283.98665 | −0.004 | 0.0179 |
| VASP | r2scan+rvv10 | 600 | K8Li4Br12 | 29.891 | 14 | −283.98918 | −0.007 | 0.0120 |
| VASP | r2scan+rvv10 (spin) | 500 | Mn1 | 11.036 | 22 | −15.58073 |  | 0.0000 |
| VASP | r2scan+rvv10 (spin) | 600 | Mn1 | 11.104 | 72 | −15.58174 | −0.119 | 0.0000 |
| VASP | r2scan+rvv10 | 500 | Mn1 | 11.104 | 120 | −15.51126 |  | 0.0000 |
| VASP | r2scan+rvv10 (spin) | 500 | Mn1 | 11.104 | 120 | −15.57607 |  | 0.0000 |
| VASP | r2scan+rvv10 (spin) | 500 | Mn2 | 11.104 | 169 | −31.43062 |  | 0.0000 |
| VASP | r2scan+rvv10 (spin) | 500 | Mn1 | 11.104 | 119 | −15.57563 |  | 0.0000 |
| VASP | r2scan+rvv10 (spin) | 500 | Mn2 | 11.104 | 175 | −31.82110 |  | 0.0000 |
| VASP | r2scan+rvv10 (spin) | 500 | Mn4 | 11.104 | 111 | −62.94171 |  | 0.7836 |
| VASP | r2scan+rvv10 (spin) | 500 | Mn1 | 11.104 | 145 | −15.57089 |  | 0.0000 |
| VASP | r2scan+rvv10 (spin) | 500 | Mn4 | 11.104 | 89 | −63.39983 |  | 0.0000 |
| VASP | r2scan+rvv10 (spin) | 500 | Mn4 | 11.104 | 282 | −63.21918 |  | 0.6365 |
| VASP | r2scan+rvv10 (spin) | 500 | Mn4 | 11.104 | 98 | −63.03996 |  | 0.3540 |
| VASP | r2scan+rvv10 (spin) | 500 | Mn1 | 12.671 | 120 | −15.63864 |  | 0.0000 |
| VASP | r2scan+rvv10 (spin) | 500 | Mn2 | 12.671 | 169 | −31.68994 |  | 0.0000 |
| VASP | r2scan+rvv10 (spin) | 500 | Mn1 | 12.671 | 119 | −15.63880 |  | 0.0000 |
| VASP | r2scan+rvv10 (spin) | 600 | Mn2 | 14.684 | 90 | −32.12106 | 0.308 | 0.0000 |
| VASP | r2scan+rvv10 (spin) | 600 | Mn2 | 14.745 | 70 | −32.12744 | 0.049 | 0.0000 |
| VASP | r2scan+rvv10 (spin) | 600 | Mn4 | 13.748 | 24 | −63.86334 | 0.020 | 0.0033 |
| VASP | r2scan+rvv10 (spin) | 600 | Mn4 | 13.599 | 20 | −63.84294 | −0.060 | 0.0082 |
| VASP | r2scan+rvv10 (spin) | 600 | Mn2 | 14.577 | 98 | −31.90356 | −0.286 | 0.0000 |
| VASP | r2scan+rvv10 (spin) | 600 | Mn2 | 14.571 | 80 | −31.90057 | −0.048 | 0.0000 |
| VASP | r2scan+rvv10 (spin) | 600 | Mn2 | 14.745 | 322 | −32.12288 | 0.150 | 0.0000 |
| VASP | r2scan+rvv10 (spin) | 500 | Mn1 | 11.036 | 120 | −15.57508 |  | 0.0000 |
| VASP | r2scan+rvv10 (spin) | 500 | Mn2 | 11.036 | 175 | −31.80678 |  | 0.0000 |
| VASP | r2scan+rvv10 (spin) | 500 | Mn1 | 11.036 | 119 | −15.57331 |  | 0.0000 |
| VASP | r2scan+rvv10 (spin) | 600 | Mn2 | 14.748 | 90 | −32.12090 | −0.001 | 0.0000 |
| VASP | r2scan+rvv10 (spin) | 600 | Mn2 | 14.764 | 70 | −32.12739 | −0.026 | 0.0000 |
| VASP | r2scan+rvv10 (spin) | 500 | Mn1 | 15.758 | 104 | −15.77912 |  | 0.0000 |
| VASP | r2scan+rvv10 (spin) | 500 | Mn2 | 15.758 | 144 | −31.95791 |  | 0.0000 |
| VASP | r2scan+rvv10 (spin) | 500 | Mn2 | 15.758 | 144 | −31.76433 |  | 0.0000 |
